# Phonons of S6 in DFT: PoPtO3

Calculated with VASP (r²SCAN+rVV10) and phonopy.

## The displacements

| Run | Atom | Displacement (Å) | Energy above the undisplaced cell (meV) | Restoring force over displacement (eV/Å²) | Electronic steps |
| --- | --- | --- | --- | --- | --- |
| 1 | O 1 | 0.0001 0.0000 −0.0200 | 3.04 | 15.214 | 10 |
| 2 | O 1 | −0.0131 −0.0119 −0.0094 | 2.03 | 9.306 | 10 |
| 3 | O 1 | −0.0131 0.0119 −0.0094 | 1.98 | 9.749 | 10 |
| 4 | O 25 | −0.0131 −0.0119 −0.0094 | 2.76 | 13.226 | 9 |
| 5 | O 25 | 0.0001 0.0000 −0.0200 | 3.12 | 13.936 | 10 |
| 6 | Pt 49 | 0.0001 0.0000 −0.0200 | 7.02 | 34.523 | 10 |
| 7 | Pt 49 | −0.0131 −0.0119 −0.0094 | 5.30 | 25.913 | 10 |
| 8 | Pt 49 | −0.0131 0.0119 −0.0094 | 2.59 | 12.353 | 10 |
| 9 | Po 65 | −0.0131 −0.0119 −0.0094 | 2.91 | 14.079 | 9 |
| 10 | Po 65 | 0.0001 0.0000 −0.0200 | 2.81 | 12.159 | 10 |
| 11 | O 1 | −0.0001 0.0000 0.0200 | 3.13 | 14.426 | 10 |
| 12 | O 1 | 0.0131 0.0119 0.0094 | 2.09 | 10.152 | 10 |
| 13 | O 1 | 0.0131 −0.0119 0.0094 | 2.21 | 10.040 | 10 |
| 14 | O 25 | 0.0131 0.0119 0.0094 | 2.96 | 14.181 | 10 |
| 15 | O 25 | −0.0001 0.0000 0.0200 | 2.78 | 13.856 | 9 |
| 16 | Po 65 | 0.0131 0.0119 0.0094 | 3.05 | 14.665 | 10 |
| 17 | Po 65 | −0.0001 0.0000 0.0200 | 2.28 | 11.693 | 10 |
| 18 | Pt 49 | −0.0001 0.0000 0.0200 | 7.02 | 34.527 | 10 |
| 19 | Pt 49 | 0.0131 0.0119 0.0094 | 5.30 | 25.903 | 10 |
| 20 | Pt 49 | 0.0131 −0.0119 0.0094 | 2.59 | 12.357 | 10 |

## The run that the report quotes

```
DAV:   4    -0.210172787101E+04   -0.44426E-02   -0.36385E-02 14472   0.968E-01    0.664E-01
DAV:   5    -0.210172894749E+04   -0.10765E-02   -0.49015E-03 14760   0.283E-01    0.407E-01
DAV:   6    -0.210172911328E+04   -0.16579E-03   -0.74233E-04 14528   0.112E-01    0.221E-01
DAV:   7    -0.210172918086E+04   -0.67585E-04   -0.17873E-04 13472   0.540E-02    0.654E-02
DAV:   8    -0.210172916508E+04    0.15783E-04   -0.31023E-05 11000   0.223E-02    0.241E-02
DAV:   9    -0.210172916831E+04   -0.32329E-05   -0.44786E-06  6000   0.114E-02    0.112E-02
DAV:  10    -0.210172916929E+04   -0.97917E-06   -0.20599E-06  5608   0.118E-02
   1 F= -.21017292E+04 E0= -.21017292E+04  d E =-.755527E-97
```

```
  FREE ENERGIE OF THE ION-ELECTRON SYSTEM (eV)
  ---------------------------------------------------
  free  energy   TOTEN  =     -2101.72916929 eV

  energy  without entropy=    -2101.72916929  energy(sigma->0) =    -2101.72916929
 POSITION                                       TOTAL-FORCE (eV/Angst)
 -----------------------------------------------------------------------------------
    -10.18739      3.73952     -8.94232        -0.003176      0.003003     -0.007335
     -6.40584     -3.01414    -14.32020        -0.003215      0.003152     -0.005538
    -10.14794     -3.01414    -14.30797         0.000599      0.001503     -0.003469
     -6.44528      3.73952     -8.95455         0.000003      0.004442     -0.004933
    -10.14794      3.73952    -14.30797        -0.001591      0.013432     -0.004178
     -6.44528     -3.01414     -8.95455         0.002368      0.010544     -0.003910
    -10.18739     -3.01414     -8.94232         0.000717      0.003924     -0.006374
     -6.40584      3.73952    -14.32020        -0.001475      0.006256     -0.004267
     -2.74263     -0.36269     -3.60113        -0.001904     -0.002639     -0.010407
     -6.40584     -0.36269    -14.32020        -0.000724     -0.004397     -0.005407
    -10.14794     -0.36269    -14.30797         0.000445     -0.006472     -0.004775
    -13.89004     -0.36269    -14.29574         0.004385     -0.005928     -0.007587
     -2.70318     -0.36269     -8.96678        -0.098844     -0.005534      0.179925
     -6.44528     -0.36269     -8.95455         0.000516     -0.006263     -0.004515
    -10.18739     -0.36269     -8.94232        -0.000026     -0.006514     -0.004587
    -13.85059     -0.36269    -19.66139         0.005392     -0.005588     -0.002262
     -8.40478      3.01414     -7.09347         0.000669     -0.008490      0.006502
     -4.62323     -3.73952    -12.47135        -0.002945     -0.007128      0.004260
     -8.36534     -3.73952    -12.45912        -0.002979     -0.007241      0.002149
     -4.66268      3.01414     -7.10570         0.000186     -0.005937      0.004666
     -8.36534      3.01414    -12.45912         0.000753     -0.006805      0.003164
     -4.66268     -3.73952     -7.10570         0.002542      0.000260      0.005764
     -8.40478     -3.73952     -7.09347        -0.001492      0.003132      0.005954
     -4.62323      3.01414    -12.47135        -0.001120     -0.004037      0.005712
     -2.32378     -1.68842    -11.71558         0.005721      0.027328      0.108263
     -6.06589     -1.68842    -11.70335        -0.009577      0.000686      0.008841
     -9.80799     -1.68842    -11.69112        -0.008603     -0.000262      0.008170
     -6.10534      5.06525     -6.33770        -0.007783     -0.000510      0.009211
     -2.36323     -1.68842     -6.34993        -0.014178      0.002887      0.011387
     -6.10534     -1.68842     -6.33770        -0.008179     -0.000332      0.006643
     -9.76854     -1.68842    -17.05677        -0.006233     -0.005586      0.016892
     -6.06589      5.06525    -11.70335        -0.009226     -0.000313      0.008550
     -8.74473      1.68842     -9.71032         0.009593     -0.000388     -0.009218
    -12.48684      1.68842     -9.69809         0.008514      0.000533     -0.008644
     -8.70528     -5.06525    -15.07597         0.025502      0.032252      0.094775
     -5.00263      1.68842     -9.72255         0.010744     -0.000645     -0.008277
     -8.70528      1.68842    -15.07597         0.011855     -0.005314     -0.000807
    -12.44739      1.68842    -15.06374         0.010057     -0.000362     -0.010845
     -8.74473     -5.06525     -9.71032         0.004299      0.002923     -0.006219
     -5.04208      1.68842     -4.35690         0.008839     -0.000430     -0.009000
     -8.40478      0.36269     -7.09347         0.000633      0.003722      0.004881
    -12.06799      0.36269    -17.81253        -0.000685      0.005779      0.004281
     -0.92058      0.36269     -7.11793        -0.001675      0.007733     -0.001124
     -4.66268      0.36269     -7.10570         0.004477      0.004266      0.002015
     -8.36534      0.36269    -12.45912         0.000099      0.003593      0.005118
    -12.10744      0.36269    -12.44689         0.000542      0.003916      0.005162
     -0.96003      0.36269     -1.75228        -0.086322      0.007453      0.169339
     -4.62323      0.36269    -12.47135         0.005523      0.004484      0.007586
     -1.79230      0.00000    -10.70518         0.145067     -0.065135     -0.689493
     -5.53426     -0.00000    -10.71295        -0.000527     -0.001607     -0.000308
     -9.27636      0.00000    -10.70072         0.000322      0.000287     -0.000002
    -13.01847      0.00000    -10.68849        -0.000807     -0.001167     -0.000417
     -1.83160      0.00000     -5.35953        -0.004346     -0.002414      0.002839
     -5.57371     -0.00000     -5.34730         0.000111      0.000671      0.001599
     -9.23691      0.00000    -16.06637         0.001295      0.002346      0.004544
    -12.97902      0.00000    -16.05414         0.000115      0.000481      0.001379
     -9.23691      3.37683    -16.06637        -0.010063     -0.004292     -0.024833
     -5.53426     -3.37683    -10.71295         0.000753     -0.000486     -0.000692
     -9.27636     -3.37683    -10.70072        -0.000579     -0.000158      0.001279
     -5.57371      3.37683     -5.34730        -0.000238      0.000816     -0.000703
     -9.27636      3.37683    -10.70072        -0.000626      0.000035      0.001037
     -5.57371     -3.37683     -5.34730         0.000492     -0.000652     -0.001097
     -9.23691     -3.37683    -16.06637        -0.010875     -0.004137     -0.025337
     -5.53426      3.37683    -10.71295         0.000045      0.001302     -0.000936
     -9.98857      1.68842     -7.88531        -0.014035      0.006655      0.016153
     -6.20701     -5.06525    -13.26318        -0.006767      0.000045      0.016466
     -2.50436      1.68842     -7.90976        -0.029150      0.046387      0.077081
     -6.24646      1.68842     -7.89753        -0.017991      0.003317      0.015024
     -9.94912      1.68842    -13.25095        -0.012186     -0.000275      0.010633
     -6.24646     -5.06525     -7.89753        -0.031361     -0.013258      0.018516
     -2.54381      1.68842     -2.54412         0.022562     -0.035733      0.028570
     -6.20701      1.68842    -13.26318        -0.015974      0.001030      0.011330
     -8.60361      5.06525     -8.15049         0.001327      0.044842      0.049650
     -4.82205     -1.68842    -13.52836         0.022796      0.000220     -0.009707
     -8.56416     -1.68842    -13.51613         0.014850      0.006246     -0.009961
    -12.30626     -1.68842    -13.50390         0.011340      0.003522     -0.011455
     -8.56416      5.06525    -13.51613         0.052576     -0.036651      0.002377
     -4.86150     -1.68842     -8.16272        -0.001587     -0.012961     -0.008139
     -8.60361     -1.68842     -8.15049         0.016882     -0.000736     -0.015949
    -12.26681     -1.68842    -18.86955         0.013559      0.001376     -0.014981
 -----------------------------------------------------------------------------------
    total drift:                               -0.000141     -0.000431      0.000898
```

## Frequencies at the wave vectors that the supercell holds, in THz

(0.500, 0.000, 0.000): 0.76 1.62 2.25 2.26 2.86 3.22 3.99 4.27 4.38 4.59 4.83 5.55 9.63 9.66 10.40 10.47 10.79 11.36 12.32 13.18 13.92 14.57 15.40 15.71 15.88 16.58 17.03 17.25 17.67 18.32

(−0.250, 0.500, 0.000): 1.33 1.90 2.15 2.40 2.55 3.29 3.33 3.79 4.05 4.21 5.26 5.59 7.18 9.60 10.08 10.76 11.84 12.40 13.32 13.70 13.99 14.43 14.81 15.12 15.87 16.58 16.96 17.68 17.71 18.50

(0.250, 0.000, 0.500): 1.63 1.63 2.15 2.15 2.91 2.91 3.63 3.63 4.47 4.47 5.26 5.26 9.85 9.85 11.45 11.45 11.85 11.85 12.55 12.55 13.90 13.90 14.77 14.77 16.26 16.26 17.24 17.24 18.50 18.50

(0.500, 0.500, 0.500): 1.97 1.97 2.39 2.39 2.74 2.74 3.57 3.57 4.00 4.00 5.19 5.19 9.58 9.58 10.51 10.51 12.30 12.30 13.50 13.50 13.70 13.70 14.65 14.65 15.01 15.01 17.43 17.43 18.60 18.60

(0.000, 0.500, 0.500): 2.00 2.00 2.33 2.33 2.98 2.98 3.54 3.54 3.70 3.70 5.29 5.29 9.46 9.46 11.12 11.12 12.12 12.12 13.48 13.48 13.98 13.98 14.31 14.31 16.52 16.52 17.36 17.36 18.55 18.55

Further known sources of error: the electrons' incomplete convergence; the phonons' missing dipole–dipole term.
